# Thermoelectric transport: CaAlSClO, polymorph S6

The nominal charges in CaAlSClO are Ca +2, Al +3, S -2, Cl -1 and O -2.

Seebeck coefficient from the bands alone at 300 K, by net doping, for S6 with a gap of 5.40 eV, in μV/K (VASP, r²SCAN without spin–orbit coupling; BoltzTraP2; ± is the largest change with a tenth of the k-points left out)
| State | Carriers | 10¹⁸ per cm³ | 10¹⁹ | 10²⁰ | 10¹⁹, with the rate following the density of states |
| --- | --- | --- | --- | --- | --- |
| S6 | holes | +554 | +356 ± 1 | +160 | +347 |
| S6 | electrons | −417 | −227 ± 1 | −77 | −170 |

No power factor or zT
Neither is given for holes and electrons, since their scattering wasn't calculated.
